# The insertion of one atom for F1-1: TbNd2Zr3

Its self-consistent runs, the preliminary ones and those for corrections included. Energies and band edges depend on the cutoff and k-points, and different programs and functionals share no zero
| Program | Functional | Cutoff (eV) | Cell | Å³/atom | k-points | Energy (eV) | Pressure (GPa) | Largest force (eV/Å) |
| --- | --- | --- | --- | --- | --- | --- | --- | --- |
| VASP | r2scan+rvv10 (4f in the core) | 600 | Nd8Tb4Zr12H1 | 27.673 | 8 | −653.02335 | 0.029 | 0.1659 |
| VASP | r2scan+rvv10 (spin, 4f in the core) | 600 | Nd8Tb4Zr12H1 | 27.673 | 8 | −653.22105 | 0.230 | 0.1598 |
| VASP | r2scan+rvv10 (spin, 4f in the core) | 600 | Nd8Tb4Zr12H1 | 27.673 | 8 | −653.02336 | 0.034 | 0.1644 |
| VASP | r2scan+rvv10 (spin, 4f in the core) | 600 | Nd8Tb4Zr12H1 | 27.623 | 8 | −653.03975 | −0.017 | 0.0088 |
| VASP | r2scan+rvv10 (spin, 4f in the core) | 600 | Nd8Tb4Zr12H1 | 27.742 | 8 | −653.24136 | −0.005 | 0.0078 |
| VASP | r2scan+rvv10 (4f in the core) | 600 | Nd8Tb4Zr12H1 | 27.610 | 8 | −653.05964 | 0.052 | 0.1127 |
| VASP | r2scan+rvv10 (spin, 4f in the core) | 600 | Nd8Tb4Zr12H1 | 27.610 | 8 | −653.24313 | 0.270 | 0.2046 |
| VASP | r2scan+rvv10 (spin, 4f in the core) | 600 | Nd8Tb4Zr12H1 | 27.610 | 8 | −653.24315 | 0.272 | 0.2049 |
| VASP | r2scan+rvv10 (spin, 4f in the core) | 600 | Nd8Tb4Zr12H1 | 27.625 | 8 | −653.07270 | −0.006 | 0.0152 |
| VASP | r2scan+rvv10 (spin, 4f in the core) | 600 | Nd8Tb4Zr12H1 | 27.733 | 8 | −653.27040 | −0.017 | 0.0358 |
| VASP | r2scan+rvv10 (spin, 4f in the core) | 600 | Nd8Tb4Zr12H1 | 27.624 | 8 | −653.07292 | 0.002 | 0.0138 |
| VASP | r2scan+rvv10 (spin, 4f in the core) | 600 | Nd8Tb4Zr12H1 | 27.625 | 8 | −653.07301 | 0.006 | 0.0138 |
| VASP | r2scan+rvv10 (4f in the core) | 600 | Nd8Tb4Zr12H1 | 27.624 | 15 | −653.10458 | −0.069 | 0.0663 |
| VASP | r2scan+rvv10 (4f in the core) | 600 | Nd8Tb4Zr12 | 28.792 | 8 | −648.65499 | −0.005 | 0.0063 |
| VASP | r2scan+rvv10 (4f in the core) | 600 | Nd8Tb4Zr12 | 28.792 | 15 | −648.70368 | −0.088 | 0.0511 |
